# A shear to the peak of the stress for F1-1: Na4SrTe2F2

Its self-consistent runs, the preliminary ones and those for corrections included. Energies and band edges depend on the cutoff and k-points, and different programs and functionals share no zero. A gap that is reported also takes in k-points off these meshes
| Program | Functional | Cutoff (eV) | Cell | Å³/atom | k-points | Energy (eV) | Band edges on its mesh (eV) | Pressure (GPa) | Largest force (eV/Å) |
| --- | --- | --- | --- | --- | --- | --- | --- | --- | --- |
| Our DFT code | r2scan+rvv10 | 500 | Na8Sr2Te4F4 | 22.035 | 12 | −50248.32307 | 5.5062 8.5389 | 0.007 | 0.0057 |
| Our DFT code | r2scan+rvv10 | 500 | Na8Sr2Te4F4 | 22.035 | 34 | −50248.32417 | 5.5059 8.5388 | 0.006 | 0.0056 |
| Our DFT code | r2scan+rvv10 | 500 | Na8Sr2Te4F4 | 22.035 | 16 | −50248.31815 | 5.4917 8.5388 | 0.014 | 0.0012 |
| Our DFT code | r2scan+rvv10 | 500 | Na8Sr2Te4F4 | 22.255 | 16 | −50248.30906 | 5.3494 8.4022 | −0.381 | 0.0013 |
| Our DFT code | r2scan+rvv10 | 500 | Na8Sr2Te4F4 | 22.255 | 16 | −50248.30958 | 5.4182 8.3833 | −0.342 | 0.0009 |
| Our DFT code | r2scan+rvv10 | 500 | Na8Sr2Te4F4 | 22.255 | 16 | −50248.31155 | 5.4128 8.3941 | −0.326 | 0.0013 |
| Our DFT code | r2scan+rvv10 | 500 | Na8Sr2Te4F4 | 22.043 | 16 | −50248.31816 | 5.4877 8.5332 | −0.001 | 0.0012 |
| Our DFT code | r2scan+rvv10 | 500 | Na8Sr2Te4F4 | 22.069 | 16 | −50248.24327 | 5.4677 8.5091 | 0.036 | 0.0007 |
| Our DFT code | r2scan+rvv10 | 500 | Na8Sr2Te4F4 | 22.091 | 16 | −50248.24337 | 5.4597 8.4949 | 0.001 | 0.0004 |
| Our DFT code | r2scan+rvv10 | 500 | Na8Sr2Te4F4 | 22.156 | 16 | −50248.01651 | 5.4061 8.4369 | 0.227 | 0.0020 |
| Our DFT code | r2scan+rvv10 | 500 | Na8Sr2Te4F4 | 22.289 | 16 | −50248.02104 | 5.3359 8.3553 | 0.026 | 0.0013 |
| Our DFT code | r2scan+rvv10 | 500 | Na8Sr2Te4F4 | 22.307 | 16 | −50248.02166 | 5.3239 8.3449 | −0.000 | 0.0010 |
| Our DFT code | r2scan+rvv10 | 500 | Na8Sr2Te4F4 | 22.524 | 16 | −50247.89803 | 5.2971 8.1972 | 0.829 | 0.0005 |
| Our DFT code | r2scan+rvv10 | 500 | Na8Sr2Te4F4 | 23.070 | 16 | −50247.93250 | 5.0017 7.9714 | −0.078 | 0.0011 |
| Our DFT code | r2scan+rvv10 | 500 | Na8Sr2Te4F4 | 23.026 | 16 | −50247.93317 | 5.0346 7.9954 | −0.009 | 0.0017 |
| Our DFT code | r2scan+rvv10 | 500 | Na8Sr2Te4F4 | 23.020 | 16 | −50247.93316 | 5.0374 7.9988 | 0.000 | 0.0018 |
| Our DFT code | r2scan+rvv10 | 500 | Na8Sr2Te4F4 | 22.199 | 16 | −50248.14680 | 5.3937 8.4185 | −0.063 | 0.0006 |
| Our DFT code | r2scan+rvv10 | 500 | Na8Sr2Te4F4 | 22.163 | 16 | −50248.14656 | 5.4152 8.4404 | −0.001 | 0.0011 |
| Our DFT code | r2scan+rvv10 | 500 | Na8Sr2Te4F4 | 22.415 | 16 | −50247.92590 | 5.3149 8.2834 | 0.650 | 0.0004 |
| Our DFT code | r2scan+rvv10 | 500 | Na8Sr2Te4F4 | 22.844 | 16 | −50247.95452 | 5.0880 8.0815 | 0.018 | 0.0010 |
| Our DFT code | r2scan+rvv10 | 500 | Na8Sr2Te4F4 | 22.856 | 16 | −50247.95455 | 5.0923 8.0729 | 0.002 | 0.0012 |
| Our DFT code | r2scan+rvv10 | 500 | Na8Sr2Te4F4 | 22.235 | 16 | −50248.08657 | 5.3689 8.3915 | −0.030 | 0.0016 |
| Our DFT code | r2scan+rvv10 | 500 | Na8Sr2Te4F4 | 22.218 | 16 | −50248.08629 | 5.3803 8.4019 | −0.000 | 0.0018 |
| Our DFT code | r2scan+rvv10 | 500 | Na8Sr2Te4F4 | 22.379 | 16 | −50247.96276 | 5.2849 8.3174 | 0.299 | 0.0008 |
| Our DFT code | r2scan+rvv10 | 500 | Na8Sr2Te4F4 | 22.577 | 16 | −50247.97420 | 5.1875 8.2130 | 0.117 | 0.0013 |
| Our DFT code | r2scan+rvv10 | 500 | Na8Sr2Te4F4 | 22.693 | 16 | −50247.97616 | 5.1369 8.1483 | −0.015 | 0.0011 |
| Our DFT code | r2scan+rvv10 | 500 | Na8Sr2Te4F4 | 22.680 | 16 | −50247.97601 | 5.1445 8.1557 | 0.002 | 0.0009 |
